# A search for the first reaction for S1: Ta4Se3O19

Its self-consistent runs, the preliminary ones and those for corrections included. Energies and band edges depend on the cutoff and k-points, and different programs and functionals share no zero
| Program | Functional | Cutoff (eV) | Cell | Å³/atom | k-points | Energy (eV) | Pressure (GPa) | Largest force (eV/Å) |
| --- | --- | --- | --- | --- | --- | --- | --- | --- |
| VASP | r2scan+rvv10 (spin) | 500 | O8 | 12.975 | 12 | −45.84282 |  | 0.6843 |
| VASP | r2scan+rvv10 (spin) | 600 | O8 | 16.454 | 12 | −46.56325 | 0.070 | 0.0352 |
| VASP | r2scan+rvv10 (spin) | 600 | O8 | 16.393 | 9 | −46.56359 | 0.007 | 0.0042 |
| VASP | r2scan+rvv10 | 500 | O8 | 16.393 | 9 | −40.87265 |  | 0.2181 |
| VASP | r2scan+rvv10 (spin) | 500 | O8 | 16.393 | 9 | −46.54343 |  | 0.1065 |
| VASP | r2scan+rvv10 (spin) | 500 | O8 | 16.393 | 9 | −46.54144 |  | 0.0978 |
| VASP | r2scan+rvv10 (spin) | 500 | O16 | 16.393 | 9 | −93.06972 |  | 0.0945 |
| VASP | r2scan+rvv10 (spin) | 500 | O16 | 16.393 | 10 | −93.08538 |  | 0.0902 |
| VASP | r2scan+rvv10 (spin) | 600 | O8 | 16.393 | 26 | −46.56325 | −0.108 | 0.0045 |
| VASP | r2scan+rvv10 (spin) | 500 | O8 | 12.975 | 24 | −45.84319 |  | 0.6848 |
| VASP | r2scan+rvv10 (spin) | 500 | O8 | 12.975 | 24 | −46.15198 |  | 0.6853 |
| VASP | r2scan+rvv10 (spin) | 500 | O16 | 12.975 | 22 | −92.15458 |  | 0.7489 |
| VASP | r2scan+rvv10 (spin) | 500 | Ta4O10 | 11.979 | 13 | −304.36861 |  | 0.1616 |
| VASP | r2scan+rvv10 | 600 | Ta4O10 | 11.812 | 12 | −304.39699 | 0.010 | 0.0257 |
| VASP | r2scan+rvv10 | 600 | Ta4O10 | 11.812 | 37 | −304.39515 | 0.002 | 0.0280 |
| VASP | r2scan+rvv10 (spin) | 500 | Ta8Se8O36 | 14.596 | 5 | −834.00848 |  | 0.1244 |
| VASP | r2scan+rvv10 | 600 | Ta8Se8O36 | 14.238 | 4 | −834.15866 | 0.045 | 0.0191 |
| VASP | r2scan+rvv10 | 600 | Ta8Se8O36 | 14.238 | 14 | −834.16024 | 0.007 | 0.0189 |
| VASP | r2scan+rvv10 (spin) | 500 | Si12O26 | 24.976 | 4 | −353.94019 |  | 2.5350 |
| VASP | r2scan+rvv10 (spin) | 600 | Si12O26 | 20.996 | 4 | −354.52061 | 0.054 | 0.0373 |
| VASP | r2scan+rvv10 (spin) | 600 | Si12O26 | 21.033 | 4 | −354.51988 | −0.009 | 0.0123 |
| VASP | r2scan+rvv10 | 500 | Si12O26 | 21.033 | 4 | −350.93703 |  | 1.7074 |
| VASP | r2scan+rvv10 (spin) | 500 | Si12O26 | 21.033 | 4 | −354.55557 |  | 0.0190 |
| VASP | r2scan+rvv10 (spin) | 500 | Si12O26 | 21.033 | 4 | −354.55105 |  | 0.0252 |
| VASP | r2scan+rvv10 (spin) | 500 | Si12O26 | 21.033 | 4 | −354.55194 |  | 0.0190 |
| VASP | r2scan+rvv10 (spin) | 500 | Si12O26 | 21.033 | 4 | −354.55294 |  | 0.0190 |
| VASP | r2scan+rvv10 (spin) | 600 | Si12O26 | 21.033 | 13 | −354.52000 | −0.018 | 0.0122 |
| VASP | r2scan+rvv10 (spin) | 500 | Si12O26 | 24.976 | 7 | −353.94167 |  | 2.5230 |
| VASP | r2scan+rvv10 (spin) | 500 | Si12O26 | 24.976 | 7 | −353.94156 |  | 2.5224 |
| VASP | r2scan+rvv10 (spin) | 500 | Si12O26 | 24.976 | 7 | −353.94225 |  | 2.5099 |
| VASP | r2scan+rvv10 (spin) | 500 | Si12O26 | 24.976 | 7 | −353.94192 |  | 2.5092 |
| VASP | r2scan+rvv10 (spin) | 600 | Si12O26 | 21.050 | 4 | −354.51637 | −0.031 | 0.0180 |
| VASP | r2scan+rvv10 (spin) | 600 | Si12O26 | 21.003 | 4 | −354.51570 | 0.005 | 0.0169 |
| VASP | r2scan+rvv10 (spin) | 500 | Si10O16 | 19.037 | 7 | −242.55733 |  | 0.3786 |
| VASP | r2scan+rvv10 | 600 | Si10O16 | 17.378 | 6 | −242.94640 | 0.172 | 0.3810 |
| VASP | r2scan+rvv10 | 600 | Si10O16 | 17.016 | 7 | −242.96320 | 0.066 | 0.0213 |
| VASP | r2scan+rvv10 | 600 | Si10O16 | 17.016 | 26 | −242.96310 | 0.069 | 0.0207 |
| VASP | r2scan+rvv10 (spin) | 500 | Si3O6 | 12.652 | 13 | −88.07432 |  | 0.0494 |
| VASP | r2scan+rvv10 | 600 | Si3O6 | 12.206 | 7 | −88.09408 | −0.076 | 0.0245 |
| VASP | r2scan+rvv10 | 600 | Si3O6 | 12.206 | 27 | −88.09413 | −0.072 | 0.0242 |
| VASP | r2scan+rvv10 (spin) | 500 | Si3O6 | 12.651 | 13 | −88.07486 |  | 0.0478 |
| VASP | r2scan+rvv10 | 600 | Si3O6 | 12.202 | 7 | −88.09402 | −0.085 | 0.0251 |
| VASP | r2scan+rvv10 | 600 | Si3O6 | 12.202 | 27 | −88.09409 | −0.088 | 0.0247 |
| VASP | r2scan+rvv10 (spin) | 500 | Si6O12 | 12.727 | 9 | −176.09849 |  | 0.1143 |
| VASP | r2scan+rvv10 | 600 | Si6O12 | 12.111 | 9 | −176.16789 | 0.106 | 0.0066 |
| VASP | r2scan+rvv10 | 600 | Si6O12 | 12.111 | 35 | −176.16789 | 0.054 | 0.0077 |
| VASP | r2scan+rvv10 (spin) | 500 | Si2Se4O12 | 13.148 | 11 | −170.37639 |  | 0.1241 |
| VASP | r2scan+rvv10 | 600 | Si2Se4O12 | 12.808 | 8 | −170.43175 | 0.178 | 0.0183 |
| VASP | r2scan+rvv10 | 600 | Si2Se4O12 | 12.808 | 32 | −170.43059 | 0.148 | 0.0186 |
